# Local structure and the atoms' vibrations: MnV3Pd2F21, polymorph S237

The nominal charges in MnV3Pd2F21 are Mn +2, V +5, Pd +2 and F -1.

Local structure and the atoms' vibrations of polymorph S237: near contacts, from the learned potential's harmonic phonons
| Pair | Contacts in the primitive cell | Mean length (Å) | Static variance (Å²) | Thermal σ² at 20 K (Å²) | At 300 K | Range of lengths (Å) | Range of σ² at 300 K |
| --- | --- | --- | --- | --- | --- | --- | --- |
| V–F | 36 | 1.813 | 0.0126 | 0.0021 | 0.0027 | 1.685 to 2.027 | 0.0016 to 0.0055 |
| Mn–F | 12 | 1.946 | 0.0229 | 0.0029 | 0.0048 | 1.826 to 2.226 | 0.0027 to 0.0119 |
| Pd–F | 18 | 2.033 | 0.0086 | 0.0025 | 0.0037 | 1.944 to 2.187 | 0.0025 to 0.0065 |

The atoms' vibrations in S237, where β is the reduced partition function ratio for a nominal isotope one unit heavier than the element's mean mass
| Element | Kinetic energy at 300 K (meV) | Mean force constant (N/m) | 1000 ln β per mass unit at 300 K | At 600 K |
| --- | --- | --- | --- | --- |
| F | 48.76 | 169 | 19.31 | 5.25 |
| V | 53.02 | 672 | 10.60 | 2.96 |
| Mn | 47.44 | 414 | 5.99 | 1.60 |
| Pd | 42.53 | 337 | 1.35 | 0.35 |

Limits and warnings
The motion is harmonic, so the peaks are symmetric. These values have no error bar of their own.
The potential has no spins, so magnetic order, its heat capacity and its coupling to the lattice are left out.
In S237 55% of the rms force at 600 K isn't harmonic, so its values at that temperature and above are rough.
For F in S237 42% of the rms force isn't harmonic at 300 K, so that element's motion is rough from there.
No separate long-range electric term is added to the phonons, so the splitting of longitudinal from transverse optical modes is missing at Γ and rough near it.

Wall time and hardware
The phonons, the pair distributions and the neutron spectra together, in the learned potential, for S237 (54 atoms in the cell): 105 s on one H100 and 20 CPU cores, both shared with up to five other calculations.
